# More states and competing phases in DFT: La2GaCu10Si5Sb6

DFT here is VASP in r²SCAN+rVV10.

S2, as DFT relaxed it:
Cm; a 11.662, b 4.102, c 18.276, α 90.0, β 95.7, γ 90.0
La 2a 0.450 0.500 0.094
La 2a 0.279 0.500 0.858
Ga 2a 0.375 0.000 0.753
Si 2a 0.390 0.500 0.391
Si 2a 0.094 0.000 0.383
Si 2a 0.454 0.000 0.936
Si 2a 0.111 0.500 0.463
Si 2a 0.403 0.000 0.471
Cu 2a 0.378 0.000 0.604
Cu 2a 0.060 0.500 0.700
Cu 2a 0.195 0.000 0.509
Cu 2a 0.127 0.500 0.013
Cu 2a 0.052 0.000 0.936
Cu 2a 0.326 0.500 0.264
Cu 2a 0.298 0.000 0.344
Cu 2a 0.151 0.500 0.332
Cu 2a 0.324 0.500 0.520
Cu 2a 0.126 0.000 0.247
Sb 2a 0.454 0.000 0.236
Sb 2a 0.264 0.500 0.663
Sb 2a 0.054 0.000 0.794
Sb 2a 0.172 0.500 0.155
Sb 2a 0.042 0.000 0.606
Sb 2a 0.263 0.000 0.009
La has 17 or 18 neighbours at 3.10–4.56 Å; Ga has 6 neighbours at 2.45–3.10 Å; Si has 7 or 8 neighbours at 2.34–3.54 Å; Cu has 8 to 10 neighbours at 2.34–3.74 Å; Sb has 6 to 9 neighbours at 2.53–3.56 Å.

The relaxation of S2 on the coarser k-mesh, printed by the script:
step   energy/eV  volume/Å³  force/(eV/Å)  pressure/GPa  cycles
   1  -374.82292    431.443        0.2237         0.505      85
   2  -374.86323    434.769        0.0292         0.895      38
   3  -374.83164    441.218        0.0732        -1.089      20
   4  -374.85883    437.446        0.0092        -0.929      26
   5  -374.86256    436.061        0.0119        -0.371      25
   6  -374.86367    434.984        0.0214        -0.134      25

VASP's OSZICAR for S2, on the final 9×6×2 k-mesh:
       N       E                     dE             d eps       ncg     rms          rms(c)
DAV:   1    -0.374884963280E+03   -0.37488E+03   -0.17520E-02 24285   0.181E-01    0.195E+00
DAV:   2    -0.374885083814E+03   -0.12053E-03   -0.18743E-03 29340   0.402E-01    0.186E+00
DAV:   3    -0.374912587289E+03   -0.27503E-01   -0.16443E-01 34095   0.419E+00    0.122E+00
DAV:   4    -0.374884081925E+03    0.28505E-01   -0.16820E-01 33480   0.378E+00    0.127E-01
DAV:   5    -0.374884404964E+03   -0.32304E-03   -0.10317E-02 31725   0.106E+00    0.108E-01
DAV:   6    -0.374884341659E+03    0.63306E-04   -0.16264E-03 28350   0.448E-01    0.768E-02
DAV:   7    -0.374884390786E+03   -0.49127E-04   -0.46316E-04 30270   0.126E-01    0.729E-02
DAV:   8    -0.374884407772E+03   -0.16987E-04   -0.87728E-05 25530   0.759E-02    0.251E-02
DAV:   9    -0.374884411607E+03   -0.38343E-05   -0.30995E-05 20670   0.506E-02
   1 F= -.37488441E+03 E0= -.37486316E+03  d E =-.425053E-01

S12, as DFT relaxed it:
Cm; a 11.349, b 4.100, c 19.381, α 90.0, β 102.7, γ 90.0
La 2a 0.923 0.000 0.098
La 2a 0.206 0.500 0.875
Ga 2a 0.211 0.000 0.751
Si 2a 0.903 0.000 0.381
Si 2a 0.111 0.000 0.374
Si 2a 0.408 0.000 0.964
Si 2a 0.147 0.500 0.451
Si 2a 0.940 0.500 0.459
Cu 2a 0.942 0.500 0.588
Cu 2a 0.143 0.500 0.683
Cu 2a 0.239 0.000 0.499
Cu 2a 0.595 0.000 0.042
Cu 2a 0.989 0.000 0.936
Cu 2a 0.398 0.000 0.844
Cu 2a 0.812 0.500 0.336
Cu 2a 0.678 0.000 0.326
Cu 2a 0.871 0.000 0.506
Cu 2a 0.103 0.000 0.248
Sb 2a 0.938 0.500 0.235
Sb 2a 0.855 0.000 0.648
Sb 2a 0.988 0.000 0.796
Sb 2a 0.675 0.000 0.180
Sb 2a 0.103 0.000 0.595
Sb 2a 0.711 0.500 0.014
La has 17 or 20 neighbours at 3.15–4.48 Å; Ga has 7 neighbours at 2.47–3.17 Å; Si has 7 to 9 neighbours at 2.31–3.29 Å; Cu has 7 to 10 neighbours at 2.31–3.73 Å; Sb has 6 to 8 neighbours at 2.56–3.84 Å.

The relaxation of S12 on the coarser k-mesh, printed by the script:
step   energy/eV  volume/Å³  force/(eV/Å)  pressure/GPa  cycles
   1  -374.89327    437.236        0.2443          0.09      91
   2  -374.92639    439.126        0.0407         0.097      61
   3  -374.92806    439.347        0.0305         0.033      28
   4  -374.91863    439.347        0.0973         0.082      50
   5  -374.92363    439.928        0.0265        -0.076      20

VASP's OSZICAR for S12, on the final 9×6×2 k-mesh:
DAV:  20    -0.374947445366E+03    0.46601E-02   -0.10927E-02 36936   0.994E-01    0.259E+00
DAV:  21    -0.374942180029E+03    0.52653E-02   -0.11561E-02 37632   0.990E-01    0.242E+00
DAV:  22    -0.374942186894E+03   -0.68650E-05   -0.71417E-03 36516   0.580E-01    0.243E+00
DAV:  23    -0.374942389425E+03   -0.20253E-03   -0.19947E-03 36804   0.291E-01    0.250E+00
DAV:  24    -0.374941655577E+03    0.73385E-03   -0.15206E-03 36732   0.414E-01    0.262E+00
DAV:  25    -0.374941693611E+03   -0.38034E-04   -0.99491E-04 32928   0.212E-01    0.266E+00
DAV:  26    -0.374941781497E+03   -0.87886E-04   -0.52041E-04 31536   0.139E-01    0.273E+00
DAV:  27    -0.374941089999E+03    0.69150E-03   -0.98602E-04 29676   0.426E-01    0.265E+00
DAV:  28    -0.374939340123E+03    0.17499E-02   -0.35066E-03 34524   0.568E-01    0.231E+00
DAV:  29    -0.374939642457E+03   -0.30233E-03   -0.24006E-03 36948   0.572E-01    0.234E+00
DAV:  30    -0.374939703849E+03   -0.61392E-04   -0.11207E-03 35076   0.271E-01    0.236E+00
DAV:  31    -0.374939896687E+03   -0.19284E-03   -0.49203E-04 31584   0.161E-01    0.245E+00
DAV:  32    -0.374940189897E+03   -0.29321E-03   -0.40407E-04 34368   0.181E-01    0.249E+00
DAV:  33    -0.374941116750E+03   -0.92685E-03   -0.98547E-04 31656   0.362E-01    0.255E+00
DAV:  34    -0.374941981204E+03   -0.86445E-03   -0.99292E-04 32628   0.230E-01    0.269E+00
DAV:  35    -0.374942183569E+03   -0.20236E-03   -0.59633E-04 31092   0.251E-01    0.273E+00
DAV:  36    -0.374944529490E+03   -0.23459E-02   -0.12669E-03 32100   0.352E-01    0.300E+00
DAV:  37    -0.374944121471E+03    0.40802E-03   -0.54959E-04 31788   0.195E-01    0.298E+00
DAV:  38    -0.374944052749E+03    0.68722E-04   -0.16747E-04 31392   0.817E-02    0.302E+00
DAV:  39    -0.374944139493E+03   -0.86744E-04   -0.78976E-05 24660   0.660E-02    0.303E+00
DAV:  40    -0.374944483879E+03   -0.34439E-03   -0.93708E-05 28644   0.783E-02    0.309E+00
DAV:  41    -0.374943430903E+03    0.10530E-02   -0.21405E-04 25380   0.176E-01    0.304E+00
DAV:  42    -0.374940814210E+03    0.26167E-02   -0.21815E-03 29172   0.490E-01    0.300E+00
DAV:  43    -0.374940400090E+03    0.41412E-03   -0.20493E-03 32520   0.198E-01    0.299E+00
DAV:  44    -0.374940542229E+03   -0.14214E-03   -0.23862E-04 28764   0.162E-01    0.302E+00
DAV:  45    -0.374940840044E+03   -0.29782E-03   -0.53646E-05 25236   0.772E-02    0.298E+00
DAV:  46    -0.374941260407E+03   -0.42036E-03   -0.13363E-04 27192   0.132E-01    0.287E+00
DAV:  47    -0.374941797526E+03   -0.53712E-03   -0.29112E-04 29100   0.145E-01    0.285E+00
DAV:  48    -0.374941813416E+03   -0.15890E-04   -0.17871E-04 31764   0.825E-02    0.285E+00
DAV:  49    -0.374941728017E+03    0.85399E-04   -0.10082E-05 18216   0.435E-02    0.287E+00
DAV:  50    -0.374941679738E+03    0.48279E-04   -0.51660E-05 20388   0.778E-02    0.275E+00
DAV:  51    -0.374941178191E+03    0.50155E-03   -0.30937E-04 30576   0.195E-01    0.249E+00
DAV:  52    -0.374942202035E+03   -0.10238E-02   -0.62988E-04 27732   0.285E-01    0.255E+00
DAV:  53    -0.374941594468E+03    0.60757E-03   -0.19343E-04 29436   0.171E-01    0.242E+00
DAV:  54    -0.374941442893E+03    0.15157E-03   -0.13430E-04 29496   0.806E-02    0.229E+00
DAV:  55    -0.374941460633E+03   -0.17740E-04   -0.52865E-05 26904   0.660E-02    0.229E+00
DAV:  56    -0.374941369509E+03    0.91124E-04   -0.25663E-05 21732   0.421E-02    0.227E+00
DAV:  57    -0.374939918642E+03    0.14509E-02   -0.19250E-03 29052   0.544E-01    0.195E+00
DAV:  58    -0.374939605500E+03    0.31314E-03   -0.19709E-03 32304   0.281E-01    0.173E+00
DAV:  59    -0.374939721285E+03   -0.11578E-03   -0.10369E-03 33432   0.180E-01    0.166E+00
DAV:  60    -0.374939699010E+03    0.22275E-04   -0.13927E-04 32832   0.103E-01    0.155E+00
DAV:  61    -0.374939628717E+03    0.70293E-04   -0.21023E-04 32076   0.124E-01    0.128E+00
DAV:  62    -0.374940130822E+03   -0.50210E-03   -0.18486E-03 31032   0.444E-01    0.953E-01
DAV:  63    -0.374940080134E+03    0.50687E-04   -0.83238E-04 33264   0.171E-01    0.772E-01
DAV:  64    -0.374939970894E+03    0.10924E-03   -0.57576E-05 27228   0.739E-02    0.707E-01
DAV:  65    -0.374939732219E+03    0.23868E-03   -0.43437E-05 23340   0.869E-02    0.575E-01
DAV:  66    -0.374939500496E+03    0.23172E-03   -0.12671E-04 28416   0.101E-01    0.405E-01
DAV:  67    -0.374939311698E+03    0.18880E-03   -0.84830E-04 30540   0.233E-01    0.115E+00
DAV:  68    -0.374939344568E+03   -0.32870E-04   -0.42351E-04 32436   0.148E-01    0.112E+00
DAV:  69    -0.374939342913E+03    0.16545E-05   -0.10027E-04 28596   0.881E-02    0.119E+00
DAV:  70    -0.374939335301E+03    0.76123E-05   -0.57321E-05 24636   0.636E-02    0.123E+00
DAV:  71    -0.374939359371E+03   -0.24070E-04   -0.51524E-05 23316   0.563E-02    0.133E+00
DAV:  72    -0.374939067701E+03    0.29167E-03   -0.12438E-04 27180   0.144E-01    0.115E+00
DAV:  73    -0.374938933487E+03    0.13421E-03   -0.15378E-04 32916   0.885E-02    0.985E-01
DAV:  74    -0.374938906564E+03    0.26923E-04   -0.25317E-05 15780   0.603E-02    0.877E-01
DAV:  75    -0.374938783105E+03    0.12346E-03   -0.11737E-04 27756   0.110E-01    0.660E-01
DAV:  76    -0.374938820630E+03   -0.37525E-04   -0.59599E-05 27000   0.929E-02    0.634E-01
DAV:  77    -0.374938772046E+03    0.48584E-04   -0.55650E-05 21564   0.863E-02    0.584E-01
DAV:  78    -0.374938765032E+03    0.70141E-05   -0.18618E-05 15840   0.475E-02
   1 F= -.37493877E+03 E0= -.37492367E+03  d E =-.301862E-01

S13, as DFT relaxed it:
Cm; a 11.395, b 4.149, c 18.396, α 90.0, β 94.9, γ 90.0
La 2a 0.469 0.500 0.089
La 2a 0.304 0.500 0.857
Ga 2a 0.370 0.000 0.733
Si 2a 0.374 0.500 0.392
Si 2a 0.085 0.000 0.386
Si 2a 0.000 0.500 0.958
Si 2a 0.105 0.500 0.462
Si 2a 0.396 0.000 0.469
Cu 2a 0.378 0.000 0.599
Cu 2a 0.265 0.000 0.128
Cu 2a 0.185 0.000 0.510
Cu 2a 0.168 0.500 0.044
Cu 2a 0.064 0.000 0.917
Cu 2a 0.015 0.500 0.833
Cu 2a 0.292 0.000 0.345
Cu 2a 0.166 0.500 0.335
Cu 2a 0.316 0.500 0.518
Cu 2a 0.087 0.000 0.256
Sb 2a 0.432 0.000 0.235
Sb 2a 0.251 0.500 0.657
Sb 2a 0.103 0.000 0.775
Sb 2a 0.183 0.500 0.187
Sb 2a 0.028 0.000 0.613
Sb 2a 0.276 0.000 0.991
La has 15 or 20 neighbours at 3.07–4.51 Å; Ga has 6 neighbours at 2.37–3.22 Å; Si has 7 to 9 neighbours at 2.32–3.47 Å; Cu has 8 to 10 neighbours at 2.32–3.68 Å; Sb has 5 to 10 neighbours at 2.53–3.86 Å.

The relaxation of S13 on the coarser k-mesh, printed by the script:
step   energy/eV  volume/Å³  force/(eV/Å)  pressure/GPa  cycles
   1   -374.7332    433.573        0.2461         0.305       5
   2  -374.76449    435.496        0.1705        -0.032      21
   3  -374.74693    436.682        0.2091        -0.221      26
   4  -374.77314    435.375         0.016          0.32      19
   5   -374.7731    436.658        0.0161         0.304      56
   6  -374.77336    435.375        0.0272         0.011      66
   7    -374.773    435.299        0.0441         -0.01      47
   8   -374.7734    435.354        0.0187        -0.471      33
   9  -374.76448    433.789        0.0803        -0.177      33
  10  -374.77208    434.483        0.0388        -1.325      48
  11  -374.46223    418.301        0.4314          3.71      38
  12  -374.75811    431.194        0.0605         1.136      28
  13  -374.76773    432.787        0.0323        -0.677      30
  14  -374.76594    432.293        0.0172         0.252      27
  15  -374.76674     432.43        0.0172        -0.488      37
  16  -374.76641    432.376        0.0075         1.097      35
  17  -374.65002    435.066         0.528         0.517      22
  18  -374.76671    432.576        0.0365         0.882      24
  19  -374.76696    432.605        0.0281         1.989      32
  20  -374.76268    433.156        0.0728          0.49      35
  21  -374.76731    432.812        0.0342         0.957      27
  22  -374.76752    432.932        0.0421         0.534      34
  23  -374.76834    432.973         0.017         2.308      32
  24  -374.72546    434.069        0.3115        -0.104      24
  25  -374.76841    433.183        0.0341         0.449      23
  26   -374.7689    433.169        0.0278         1.385      29
  27  -374.76952    433.233        0.0168         0.788      28
  28   -374.7698    433.278        0.0204         0.381      46
  29  -374.77007    433.292        0.0151        -0.602      29
  30  -374.76986    433.269        0.0191        -0.313      44
  31  -374.76978     433.24        0.0085         0.451      44
  32  -374.77002    433.258        0.0162        -0.001      42

VASP's OSZICAR for S13, on the final 9×6×2 k-mesh:
       N       E                     dE             d eps       ncg     rms          rms(c)
DAV:   1     0.364553326040E+04    0.36455E+04   -0.84592E+04 32040   0.142E+04
DAV:   2     0.113513836457E+04   -0.25104E+04   -0.22844E+04 28650   0.289E+03
DAV:   3    -0.785595548007E+02   -0.12137E+04   -0.11463E+04 33510   0.614E+02
DAV:   4    -0.356157453655E+03   -0.27760E+03   -0.26042E+03 33525   0.314E+02
DAV:   5    -0.421338695384E+03   -0.65181E+02   -0.63019E+02 34305   0.220E+02
DAV:   6    -0.439058661618E+03   -0.17720E+02   -0.17243E+02 34320   0.134E+02    0.682E+01
DAV:   7    -0.372806864988E+03    0.66252E+02   -0.11436E+02 34020   0.102E+02    0.459E+01
DAV:   8    -0.374633641825E+03   -0.18268E+01   -0.39049E+01 34320   0.542E+01    0.349E+01
DAV:   9    -0.374945218053E+03   -0.31158E+00   -0.14804E+01 34320   0.362E+01    0.282E+01
DAV:  10    -0.376104155945E+03   -0.11589E+01   -0.61374E+00 33990   0.191E+01    0.233E+01
DAV:  11    -0.375065051992E+03    0.10391E+01   -0.20440E+00 32445   0.149E+01    0.128E+01
DAV:  12    -0.374735533520E+03    0.32952E+00   -0.26290E+00 33810   0.130E+01    0.501E+00
DAV:  13    -0.374829842992E+03   -0.94309E-01   -0.90236E-01 33555   0.701E+00    0.520E+00
DAV:  14    -0.374826244105E+03    0.35989E-02   -0.12496E-01 33615   0.287E+00    0.358E+00
DAV:  15    -0.374800344755E+03    0.25899E-01   -0.25111E-01 34155   0.526E+00    0.271E+00
DAV:  16    -0.374802157945E+03   -0.18132E-02   -0.20855E-01 33540   0.489E+00    0.185E+00
DAV:  17    -0.374808108930E+03   -0.59510E-02   -0.44654E-02 33450   0.186E+00    0.212E+00
DAV:  18    -0.374808227449E+03   -0.11852E-03   -0.88984E-03 34320   0.726E-01    0.239E+00
DAV:  19    -0.374811354363E+03   -0.31269E-02   -0.57728E-03 34320   0.694E-01    0.253E+00
DAV:  20    -0.374802407880E+03    0.89465E-02   -0.14443E-02 30600   0.157E+00    0.255E+00
DAV:  21    -0.374793658274E+03    0.87496E-02   -0.27674E-02 32895   0.127E+00    0.284E+00
DAV:  22    -0.374793642111E+03    0.16162E-04   -0.12818E-02 29595   0.155E+00    0.257E+00
DAV:  23    -0.374790655297E+03    0.29868E-02   -0.18444E-02 33450   0.125E+00    0.280E+00
DAV:  24    -0.374790695062E+03   -0.39766E-04   -0.50060E-03 33195   0.671E-01    0.285E+00
DAV:  25    -0.374790084266E+03    0.61080E-03   -0.23794E-03 32940   0.556E-01    0.284E+00
DAV:  26    -0.374789847586E+03    0.23668E-03   -0.14731E-03 30945   0.400E-01    0.289E+00
DAV:  27    -0.374789552907E+03    0.29468E-03   -0.17873E-03 34155   0.296E-01    0.281E+00
DAV:  28    -0.374789775058E+03   -0.22215E-03   -0.10006E-03 34320   0.275E-01    0.278E+00
DAV:  29    -0.374789574697E+03    0.20036E-03   -0.64259E-04 30570   0.215E-01    0.274E+00
DAV:  30    -0.374789431051E+03    0.14365E-03   -0.50826E-04 29100   0.162E-01    0.275E+00
DAV:  31    -0.374789415195E+03    0.15857E-04   -0.36024E-04 29925   0.130E-01    0.275E+00
DAV:  32    -0.374789269630E+03    0.14556E-03   -0.33189E-04 30435   0.184E-01    0.261E+00
DAV:  33    -0.374788752807E+03    0.51682E-03   -0.51353E-04 34080   0.221E-01    0.246E+00
DAV:  34    -0.374788749004E+03    0.38026E-05   -0.23431E-04 29055   0.131E-01    0.243E+00
DAV:  35    -0.374788717220E+03    0.31784E-04   -0.10314E-04 24660   0.688E-02    0.241E+00
DAV:  36    -0.374788917168E+03   -0.19995E-03   -0.71665E-05 23055   0.927E-02    0.259E+00
DAV:  37    -0.374788639182E+03    0.27799E-03   -0.73812E-05 21180   0.137E-01    0.239E+00
DAV:  38    -0.374788298061E+03    0.34112E-03   -0.23439E-04 31665   0.144E-01    0.210E+00
DAV:  39    -0.374788338763E+03   -0.40701E-04   -0.69892E-05 26505   0.778E-02    0.210E+00
DAV:  40    -0.374788258202E+03    0.80560E-04   -0.19807E-05 16890   0.536E-02    0.205E+00
DAV:  41    -0.374788085049E+03    0.17315E-03   -0.59433E-05 23235   0.831E-02    0.191E+00
DAV:  42    -0.374787825963E+03    0.25909E-03   -0.58748E-05 20355   0.116E-01    0.166E+00
DAV:  43    -0.374787635198E+03    0.19076E-03   -0.17981E-04 31275   0.117E-01    0.147E+00
DAV:  44    -0.374787626828E+03    0.83697E-05   -0.21059E-05 17895   0.617E-02    0.144E+00
DAV:  45    -0.374787586590E+03    0.40239E-04   -0.75974E-06 15675   0.436E-02    0.140E+00
DAV:  46    -0.374787396143E+03    0.19045E-03   -0.11339E-04 27810   0.132E-01    0.118E+00
DAV:  47    -0.374787355366E+03    0.40777E-04   -0.25930E-05 19170   0.754E-02    0.111E+00
DAV:  48    -0.374787084967E+03    0.27040E-03   -0.32711E-04 33420   0.216E-01    0.676E-01
DAV:  49    -0.374787051150E+03    0.33816E-04   -0.12150E-04 33405   0.107E-01    0.541E-01
DAV:  50    -0.374787049758E+03    0.13924E-05   -0.17095E-05 18855   0.482E-02
   1 F= -.37478705E+03 E0= -.37477318E+03  d E =-.277455E-01

S14, as DFT relaxed it:
Cm; a 11.315, b 4.179, c 18.788, α 90.0, β 93.7, γ 90.0
La 2a 0.965 0.000 0.102
La 2a 0.802 0.000 0.881
Ga 2a 0.843 0.500 0.758
Si 2a 0.867 0.000 0.386
Si 2a 0.580 0.500 0.380
Si 2a 0.984 0.500 0.966
Si 2a 0.591 0.000 0.453
Si 2a 0.882 0.500 0.461
Cu 2a 0.886 0.500 0.587
Cu 2a 0.616 0.000 0.576
Cu 2a 0.677 0.500 0.505
Cu 2a 0.652 0.000 0.045
Cu 2a 0.571 0.500 0.939
Cu 2a 0.508 0.000 0.845
Cu 2a 0.790 0.500 0.340
Cu 2a 0.660 0.000 0.330
Cu 2a 0.808 0.000 0.512
Cu 2a 0.604 0.500 0.253
Sb 2a 0.942 0.500 0.239
Sb 2a 0.790 0.000 0.670
Sb 2a 0.602 0.500 0.795
Sb 2a 0.694 0.000 0.183
Sb 2a 0.534 0.500 0.632
Sb 2a 0.774 0.500 0.018
La has 17 or 19 neighbours at 3.15–4.43 Å; Ga has 6 neighbours at 2.39–3.17 Å; Si has 7 to 9 neighbours at 2.31–3.32 Å; Cu has 8 to 10 neighbours at 2.31–3.64 Å; Sb has 7 to 9 neighbours at 2.54–3.93 Å.

The relaxation of S14 on the coarser k-mesh, printed by the script:
step   energy/eV  volume/Å³  force/(eV/Å)  pressure/GPa  cycles
   1  -374.88983    439.191        0.2335         0.289      10
   2  -374.92777    442.146        0.1068         0.519      30
   3  -374.92757    442.146        0.1021         0.193      58
   4   -374.9307    442.812        0.0854         0.097      61
   5  -374.93437    443.474        0.0145         0.711      34
   6  -374.88064    449.307        0.2298        -1.088       9
   7  -374.93092        445        0.0382        -0.436     192
   8  -374.93269     444.42        0.0212        -0.224      48
   9  -374.93442    443.474        0.0165          -0.2      53
  10  -374.93531     442.45        0.0136         0.551      76
  11  -374.93458    443.251        0.0081        -0.074      27

VASP's OSZICAR for S14, on the final 9×6×2 k-mesh:
       N       E                     dE             d eps       ncg     rms          rms(c)
DAV:   1    -0.394028479537E+03   -0.39403E+03   -0.79489E+01 29256   0.121E+02    0.420E+01
DAV:   2    -0.487667283171E+03   -0.93639E+02   -0.31184E+02 32532   0.198E+02    0.121E+02
DAV:   3    -0.388897196540E+03    0.98770E+02   -0.65073E+02 33264   0.123E+02    0.410E+01
DAV:   4    -0.385871561644E+03    0.30256E+01   -0.32770E+01 34908   0.513E+01    0.207E+01
DAV:   5    -0.379525396227E+03    0.63462E+01   -0.84310E+00 31800   0.342E+01    0.135E+01
DAV:   6    -0.377425730706E+03    0.20997E+01   -0.51502E+00 33888   0.186E+01    0.118E+01
DAV:   7    -0.376612558339E+03    0.81317E+00   -0.16311E+00 33024   0.119E+01    0.102E+01
DAV:   8    -0.375491438594E+03    0.11211E+01   -0.13484E+00 33768   0.111E+01    0.819E+00
DAV:   9    -0.375097227344E+03    0.39421E+00   -0.10657E+00 34560   0.978E+00    0.457E+00
DAV:  10    -0.374905671645E+03    0.19156E+00   -0.74263E-01 34596   0.860E+00    0.223E+00
DAV:  11    -0.374969666407E+03   -0.63995E-01   -0.87275E-01 34668   0.711E+00    0.197E+00
DAV:  12    -0.374988569457E+03   -0.18903E-01   -0.76745E-01 30156   0.122E+01    0.199E+00
DAV:  13    -0.374983776705E+03    0.47928E-02   -0.11546E-01 33996   0.282E+00    0.151E+00
DAV:  14    -0.374993128255E+03   -0.93516E-02   -0.28767E-02 33000   0.158E+00    0.194E+00
DAV:  15    -0.374970998463E+03    0.22130E-01   -0.62770E-02 29676   0.458E+00    0.225E+00
DAV:  16    -0.374975491131E+03   -0.44927E-02   -0.44558E-02 34908   0.995E-01    0.211E+00
DAV:  17    -0.374983953367E+03   -0.84622E-02   -0.21856E-02 31548   0.258E+00    0.403E+00
DAV:  18    -0.374995792578E+03   -0.11839E-01   -0.55015E-02 31548   0.242E+00    0.229E+00
DAV:  19    -0.375005546946E+03   -0.97544E-02   -0.24509E-02 34896   0.117E+00    0.222E+00
DAV:  20    -0.374997521076E+03    0.80259E-02   -0.10084E-02 32328   0.108E+00    0.175E+00
DAV:  21    -0.374991925210E+03    0.55959E-02   -0.39361E-03 30636   0.757E-01    0.176E+00
DAV:  22    -0.374983464132E+03    0.84611E-02   -0.53385E-03 31032   0.100E+00    0.148E+00
DAV:  23    -0.374977826712E+03    0.56374E-02   -0.11953E-02 33636   0.104E+00    0.101E+00
DAV:  24    -0.374976390268E+03    0.14364E-02   -0.11272E-02 34836   0.771E-01    0.884E-01
DAV:  25    -0.374977007781E+03   -0.61751E-03   -0.60382E-03 32664   0.515E-01    0.104E+00
DAV:  26    -0.374977032652E+03   -0.24872E-04   -0.13027E-03 29268   0.260E-01    0.111E+00
DAV:  27    -0.374977035687E+03   -0.30343E-05   -0.16493E-03 26832   0.520E-01    0.122E+00
DAV:  28    -0.374976798316E+03    0.23737E-03   -0.14728E-03 30720   0.332E-01    0.125E+00
DAV:  29    -0.374976589664E+03    0.20865E-03   -0.11775E-03 31836   0.235E-01    0.113E+00
DAV:  30    -0.374976708522E+03   -0.11886E-03   -0.41965E-04 27816   0.216E-01    0.111E+00
DAV:  31    -0.374976608826E+03    0.99696E-04   -0.17477E-04 27444   0.129E-01    0.947E-01
DAV:  32    -0.374976472972E+03    0.13585E-03   -0.11415E-04 27480   0.101E-01    0.741E-01
DAV:  33    -0.374976415497E+03    0.57475E-04   -0.82553E-05 25428   0.100E-01    0.663E-01
DAV:  34    -0.374976358544E+03    0.56953E-04   -0.18159E-04 27768   0.137E-01    0.543E-01
DAV:  35    -0.374976369262E+03   -0.10719E-04   -0.22288E-04 29868   0.895E-02    0.507E-01
DAV:  36    -0.374976350194E+03    0.19068E-04   -0.34390E-05 23100   0.535E-02    0.493E-01
DAV:  37    -0.374976337314E+03    0.12880E-04   -0.16207E-05 17880   0.520E-02    0.445E-01
DAV:  38    -0.374976316351E+03    0.20963E-04   -0.30682E-05 19092   0.856E-02    0.442E-01
DAV:  39    -0.374976284234E+03    0.32117E-04   -0.44003E-05 20376   0.764E-02    0.436E-01
DAV:  40    -0.374976263244E+03    0.20990E-04   -0.26303E-05 20220   0.690E-02    0.434E-01
DAV:  41    -0.374976254627E+03    0.86169E-05   -0.79234E-06 16656   0.381E-02    0.433E-01
DAV:  42    -0.374976238691E+03    0.15936E-04   -0.56524E-06 16368   0.408E-02    0.427E-01
DAV:  43    -0.374976201469E+03    0.37222E-04   -0.30127E-05 19584   0.629E-02    0.410E-01
DAV:  44    -0.374976191817E+03    0.96514E-05   -0.10740E-05 17076   0.501E-02    0.397E-01
DAV:  45    -0.374976169377E+03    0.22440E-04   -0.29848E-05 17952   0.604E-02    0.349E-01
DAV:  46    -0.374976159807E+03    0.95700E-05   -0.93623E-05 25704   0.583E-02    0.256E-01
DAV:  47    -0.374976158417E+03    0.13906E-05   -0.29819E-05 18960   0.105E-01
   1 F= -.37497616E+03 E0= -.37496075E+03  d E =-.308140E-01

Sb, as DFT relaxed it:
R-3m; a 4.335, b 4.335, c 11.390, α 90.0, β 90.0, γ 120.0
Sb 6c 0.000 0.000 0.733
Sb has 6 neighbours at 2.92–3.39 Å.

The relaxation of Sb on the coarser k-mesh, printed by the script:
step  energy/eV  volume/Å³  force/(eV/Å)  pressure/GPa  cycles
   1  -50.66939     62.534        0.0148        -0.148      10
   2  -50.66781      61.29        0.0093         0.607       9
   3  -50.66974     62.091        0.0198         0.028      12
   4  -50.65964     62.091         0.086        -0.042      10
   5  -50.65835     60.854        0.0974         0.698       9
   6  -50.66031     61.625        0.0182         0.096      10
   7  -50.66063     61.627        0.0001         0.216       9
   8  -50.66037     61.971        0.0112        -0.228      13
   9  -50.66061     61.793        0.0005        -0.081      10

VASP's OSZICAR for Sb, on the final 9×11×9 k-mesh:
       N       E                     dE             d eps       ncg     rms          rms(c)
DAV:   1    -0.506499846395E+02   -0.50650E+02   -0.65713E-01 42632   0.145E+01    0.457E-01
DAV:   2    -0.506576911197E+02   -0.77065E-02   -0.39731E-02 47916   0.230E+00    0.373E-01
DAV:   3    -0.506608853613E+02   -0.31942E-02   -0.52453E-03 42016   0.774E-01    0.585E-02
DAV:   4    -0.506609696125E+02   -0.84251E-04   -0.60408E-04 47612   0.326E-01    0.390E-02
DAV:   5    -0.506609642419E+02    0.53706E-05   -0.88215E-05 46548   0.212E-01    0.809E-03
DAV:   6    -0.506609698585E+02   -0.56166E-05   -0.45723E-06 26668   0.535E-02    0.606E-03
DAV:   7    -0.506609671175E+02    0.27410E-05   -0.19093E-06 26720   0.253E-02    0.192E-03
DAV:   8    -0.506609680657E+02   -0.94823E-06   -0.31461E-07 20300   0.292E-02    0.783E-04
DAV:   9    -0.506609679885E+02    0.77173E-07   -0.19414E-07 18544   0.116E-02
   1 F= -.50660968E+02 E0= -.50660613E+02  d E =-.710953E-03

LaCu9Si4, as DFT relaxed it:
I4/mcm; a 8.041, b 8.041, c 11.488, α 90.0, β 90.0, γ 90.0
La 4a 0.500 0.500 0.250
Cu 16k 0.203 0.936 0.500
Cu 16l 0.877 0.623 0.318
Cu 4d 0.500 0.000 0.500
Si 16l 0.325 0.175 0.383
La has 24 neighbours at 3.28–3.34 Å; Cu has 12 neighbours at 2.39–3.34 Å; Si has 11 neighbours at 2.39–3.34 Å.

The relaxation of LaCu9Si4 on the coarser k-mesh, printed by the script:
step   energy/eV  volume/Å³  force/(eV/Å)  pressure/GPa  cycles
   1  -326.80973    375.096        0.0611         -1.57      14
   2  -326.83607    371.009        0.0055         0.166      16
   3  -326.83573    371.396        0.0005        -0.175      27

VASP's OSZICAR for LaCu9Si4, on the final 5×5×6 k-mesh:
       N       E                     dE             d eps       ncg     rms          rms(c)
DAV:   1    -0.328384867847E+03   -0.32838E+03   -0.14133E+01 28664   0.310E+01    0.154E+01
DAV:   2    -0.327231417967E+03    0.11534E+01   -0.15598E+01 23944   0.472E+01    0.100E+01
DAV:   3    -0.326863060311E+03    0.36836E+00   -0.42084E+00 24408   0.315E+01    0.408E+00
DAV:   4    -0.326831513047E+03    0.31547E-01   -0.61097E-01 25192   0.106E+01    0.249E+00
DAV:   5    -0.326855642189E+03   -0.24129E-01   -0.27376E-01 27464   0.436E+00    0.218E+00
DAV:   6    -0.326849500488E+03    0.61417E-02   -0.14099E-01 22256   0.565E+00    0.103E+00
DAV:   7    -0.326851958632E+03   -0.24581E-02   -0.39930E-02 29856   0.165E+00    0.700E-01
DAV:   8    -0.326852070337E+03   -0.11170E-03   -0.14096E-02 24752   0.163E+00    0.352E-01
DAV:   9    -0.326851947244E+03    0.12309E-03   -0.52378E-03 26264   0.792E-01    0.207E-01
DAV:  10    -0.326851993085E+03   -0.45841E-04   -0.11815E-03 28568   0.301E-01    0.115E-01
DAV:  11    -0.326852001151E+03   -0.80665E-05   -0.25179E-04 28112   0.160E-01    0.663E-02
DAV:  12    -0.326852005073E+03   -0.39213E-05   -0.92172E-05 23400   0.105E-01    0.197E-02
DAV:  13    -0.326852004808E+03    0.26512E-06   -0.16954E-05 12904   0.635E-02
   1 F= -.32685200E+03 E0= -.32683644E+03  d E =-.311228E-01
